# The study of a defect in HSE06 for F1-4: Cs5NaSb2O8

Its self-consistent runs, the preliminary ones and those for corrections included. Energies and band edges depend on the cutoff and k-points, and different programs and functionals share no zero. A gap that is reported also takes in k-points off these meshes
| Program | Functional | Cutoff (eV) | Cell | Å³/atom | k-points | Energy (eV) | Band edges on its mesh (eV) | Pressure (GPa) | Largest force (eV/Å) |
| --- | --- | --- | --- | --- | --- | --- | --- | --- | --- |
| Our DFT code | r2scan+rvv10 | 500 | Cs10Na2Sb4O16 | 22.338 | 10 | −94908.61254 | 4.6111 8.1539 | −0.258 | 0.1232 |
| Our DFT code | r2scan+rvv10 | 500 | Cs10Na2Sb4O16 | 22.290 | 10 | −94908.61890 | 4.6357 8.2062 | −0.000 | 0.0008 |
| Our DFT code | r2scan+rvv10 | 500 | Cs10Na2Sb4O16 | 22.290 | 28 | −94908.61906 | 4.6357 8.2062 | −0.000 | 0.0008 |
| Our DFT code | r2scan (the frozen core as stored) | 500 | Cs10Na2Sb4O16 | 22.290 | 10 | −94943.61651 | 4.6600 8.2855 | 0.907 | 0.0349 |
| Our DFT code | r2scan (the frozen core as stored) | 500 | Cs10Na2Sb4O16 | 22.290 | 28 | −94943.61666 | 4.6600 8.2855 | 0.907 | 0.0349 |
| Our DFT code | r2scan (the frozen core as stored) | 500 | Cs10Na2Sb4O16 | 22.290 | 28 | −94943.61666 | 4.6600 8.2855 |  |  |
| Our DFT code | hse06 (the frozen core as stored) | 500 | Cs10Na2Sb4O16 | 22.290 | 6 | −94769.38468 | 3.8621 8.5221 |  |  |
| Our DFT code | r2scan (the frozen core as stored) | 500 | Cs10Na2Sb4O16 | 22.290 | 19 | −94943.61662 | 4.6600 8.2855 | 0.907 | 0.0349 |
| VASP | r2scan | 420 | Cs10Na2Sb4O16 | 22.290 | 19 | −511.28027 |  | 0.075 | 0.1570 |
| VASP | r2scan+rvv10 | 420 | Cs10Na2Sb4O16 | 22.290 | 19 | −503.34468 |  | −0.746 | 0.2025 |
| Our DFT code | r2scan | 500 | Cs10Na2Sb4O16 | 22.290 | 10 | −94943.64366 | 4.6595 8.2860 | 0.903 | 0.0361 |
| Our DFT code | r2scan | 500 | Cs10Na2Sb4O16 | 22.290 | 28 | −94943.64381 | 4.6595 8.2860 | 0.903 | 0.0361 |
| Our DFT code | r2scan | 500 | Cs10Na2Sb4O16 | 22.290 | 10 | −94943.64366 | 4.6595 8.2860 |  |  |
| Our DFT code | r2scan | 500 | Cs10Na2Sb4O16 | 22.290 | 10 | −94943.64367 | 4.6594 8.2860 |  |  |
| VASP | r2scan+rvv10 | 420 | Cs10Na2Sb4O16 | 22.290 | 19 | −503.34469 |  | −0.745 | 0.2025 |

Its other runs
| Program | Run | Functional | Cutoff or basis | Atoms | k-mesh | Charge | Energy (eV) | Levels round the gap (eV) |
| --- | --- | --- | --- | --- | --- | --- | --- | --- |
| VASP | supercell | pbesol | 300 eV | 64 | one point |  | −328.77763 | 0.975 0.989 4.239 4.691 |
| VASP | supercell | pbesol | 300 eV | 63 | one point | -1 | −322.21838 | 0.896 0.915 4.158 4.608 |
| VASP | supercell | pbesol | 300 eV | 63 | one point | +1 | −323.85182 | 0.713 0.721 0.730 4.104 |
| VASP | supercell | pbesol | 300 eV | 63 | one point | +1 | −323.85191 | 0.716 0.722 0.732 4.106 |
| VASP | supercell | pbesol | 300 eV | 63 | one point | +1 | −323.88475 | 0.959 0.988 3.232 3.852 |
| VASP | supercell | pbesol | 300 eV | 63 | one point | -1 | −322.21418 | 0.898 0.912 4.153 4.599 |
| VASP | supercell | pbesol | 300 eV | 63 | one point |  | −323.10769 | 0.782 0.794 4.122 4.555; 0.838 0.852 0.862 4.135 |
| VASP | supercell | pbesol | 300 eV | 63 | one point |  | −323.01372 | 0.762 0.775 4.126 4.558; 0.845 0.851 0.867 4.138 |
| VASP | supercell | pbesol | 300 eV | 63 | one point |  | −323.11015 | 0.784 0.792 4.123 4.554; 0.833 0.853 0.862 4.135 |
| VASP | supercell | r2scan+rvv10 | 420 eV | 64 | one point |  | −1006.77374 | 0.584 0.603 4.591 5.084 |
| VASP | supercell | r2scan+rvv10 | 420 eV | 63 | one point | -1 | −998.25064 | 0.511 0.519 4.516 4.998 |
| VASP | supercell | r2scan+rvv10 | 420 eV | 63 | one point | +1 | −998.84550 | 0.586 0.616 3.394 4.134 |
| VASP | supercell distorted for a carrier | pbesol | 300 eV | 63 | one point | -1 | −321.26206 | 1.778 2.378 4.111 4.523 |
| VASP | supercell distorted for a carrier | pbesol | 300 eV | 63 | one point | -1 | −321.29784 | 1.741 2.354 4.110 4.543 |
| VASP | supercell distorted for a carrier | r2scan+rvv10 | 420 eV | 63 | one point | -1 | −997.36460 | 1.367 1.923 4.465 4.932 |
| VASP | supercell | pbesol | 300 eV | 63 | one point | -1 | −322.22127 | 0.897 0.908 4.157 4.604 |
| VASP | supercell | pbesol | 300 eV | 64 | one point |  | −328.77078 | 0.976 0.990 4.233 4.686 |
| VASP | supercell | hse06 | 420 eV | 63 | one point | +1 | −385.09468 | −0.190 −0.162 3.882 4.546 |
| VASP | supercell | hse06 | 420 eV | 64 | one point |  | −390.51208 | −0.213 −0.188 4.928 5.478 |
| VASP | supercell | hse06 | 420 eV | 63 | one point | -1 | −384.16493 | −0.280 −0.270 4.855 5.398 |
| VASP | supercell | hse06 | 420 eV | 63 | one point |  | −384.35860 | −0.207 −0.191 4.340 5.058; −0.205 −0.190 0.972 4.421 |

Further known sources of error: an incomplete relaxation.
